# A shear to the peak of the stress for Ga3Co: Zn3Ga8Co

Its self-consistent runs, the preliminary ones and those for corrections included. Energies and band edges depend on the cutoff and k-points, and different programs and functionals share no zero
| Program | Functional | Cutoff (eV) | Cell | Å³/atom | k-points | Energy (eV) | Pressure (GPa) | Largest force (eV/Å) |
| --- | --- | --- | --- | --- | --- | --- | --- | --- |
| Our DFT code | r2scan+rvv10 | 500 | Co4Ga12 | 15.116 | 24 | −65994.93539 | 0.002 | 0.0004 |
| Our DFT code | r2scan+rvv10 | 500 | Co4Ga12 | 15.116 | 48 | −65994.92948 | −0.009 | 0.0029 |
| Our DFT code | r2scan+rvv10 | 500 | Co4Ga12 | 15.116 | 87 | −65994.92271 | −0.015 | 0.0016 |
| Our DFT code | r2scan+rvv10 | 500 | Co4Ga12 | 15.267 | 87 | −65994.90480 | −1.230 | 0.0020 |
| Our DFT code | r2scan+rvv10 | 500 | Co4Ga12 | 15.267 | 87 | −65994.90503 | −1.229 | 0.0006 |
| Our DFT code | r2scan+rvv10 | 500 | Co4Ga12 | 15.267 | 87 | −65994.91104 | −1.029 | 0.0020 |
| Our DFT code | r2scan+rvv10 | 500 | Co4Ga12 | 15.114 | 87 | −65994.92273 | 0.000 | 0.0021 |
| Our DFT code | r2scan+rvv10 | 500 | Co4Ga12 | 15.109 | 87 | −65994.77740 | 0.277 | 0.0024 |
| Our DFT code | r2scan+rvv10 | 500 | Co4Ga12 | 15.153 | 87 | −65994.77907 | −0.017 | 0.0024 |
| Our DFT code | r2scan+rvv10 | 500 | Co4Ga12 | 15.205 | 87 | −65994.35867 | 0.299 | 0.0038 |
| Our DFT code | r2scan+rvv10 | 500 | Co4Ga12 | 15.259 | 87 | −65994.36502 | −0.006 | 0.0033 |
| Our DFT code | r2scan+rvv10 | 500 | Co4Ga12 | 15.363 | 87 | −65993.77572 | 0.264 | 0.0037 |
| Our DFT code | r2scan+rvv10 | 500 | Co4Ga12 | 15.401 | 87 | −65993.78594 | 0.055 | 0.0068 |
| Our DFT code | r2scan+rvv10 | 500 | Co4Ga12 | 15.409 | 87 | −65993.78878 | −0.009 | 0.0068 |
| Our DFT code | r2scan+rvv10 | 500 | Co4Ga12 | 15.555 | 87 | −65993.16020 | 0.316 | 0.0039 |
| Our DFT code | r2scan+rvv10 | 500 | Co4Ga12 | 15.596 | 87 | −65993.20126 | 0.197 | 0.0064 |
| Our DFT code | r2scan+rvv10 | 500 | Co4Ga12 | 15.657 | 87 | −65993.24861 | 0.067 | 0.0066 |
| Our DFT code | r2scan+rvv10 | 500 | Co4Ga12 | 15.678 | 87 | −65993.26092 | −0.006 | 0.0103 |
| Our DFT code | r2scan+rvv10 | 500 | Co4Ga12 | 15.680 | 87 | −65993.26582 | −0.026 | 0.0029 |
| Our DFT code | r2scan+rvv10 | 500 | Co4Ga12 | 15.675 | 87 | −65993.26620 | 0.001 | 0.0058 |
| Our DFT code | r2scan+rvv10 | 500 | Co4Ga12 | 15.335 | 87 | −65994.09135 | −0.052 | 0.0091 |
| Our DFT code | r2scan+rvv10 | 500 | Co4Ga12 | 15.328 | 87 | −65994.09072 | −0.002 | 0.0113 |
| Our DFT code | r2scan+rvv10 | 500 | Co4Ga12 | 15.483 | 87 | −65993.47274 | 0.109 | 0.0086 |
| Our DFT code | r2scan+rvv10 | 500 | Co4Ga12 | 15.498 | 87 | −65993.48126 | 0.047 | 0.0072 |
| Our DFT code | r2scan+rvv10 | 500 | Co4Ga12 | 15.508 | 87 | −65993.48541 | −0.003 | 0.0113 |
| Our DFT code | r2scan+rvv10 | 500 | Co4Ga12 | 15.369 | 87 | −65993.94245 | −0.014 | 0.0036 |
